# Searches of neighbouring compositions: Ce2CuSi3S9F

DFT here is VASP in r²SCAN+rVV10. “The potential” is a learned interatomic potential.

CeCuSiS4, as DFT relaxed it:
Ama2; a 9.885, b 9.824, c 6.006, α 90.0, β 90.0, γ 90.0
Ce 4a 0.500 0.000 0.957
Si 4b 0.750 0.129 0.549
Cu 4b 0.750 0.759 0.458
S 8c 0.580 0.233 0.679
S 4b 0.750 0.934 0.703
S 4b 0.750 0.082 0.202
Ce has 8 S at 2.95–3.04 Å; Si has 4 S at 2.12–2.13 Å; Cu has 4 S at 2.27–2.39 Å.

The relaxation of CeCuSiS4 on the coarser k-mesh, printed by the script:
step   energy/eV  volume/Å³  force/(eV/Å)  pressure/GPa  cycles
   1  -180.15839    288.019        0.3028         0.603      59
   2  -180.15959    293.817        0.2983        -0.692      37
   3  -180.19605    290.991         0.027         0.046      19
   4  -180.19659    290.908        0.0139         0.379      19
   5  -180.19529    291.719         0.041         0.102      22
   6  -180.19613    291.595        0.0102         0.063      18

VASP's OSZICAR for CeCuSiS4, on the final 5×5×3 k-mesh:
       N       E                     dE             d eps       ncg     rms          rms(c)
DAV:   1     0.934135882355E+03    0.93414E+03   -0.45462E+04  5184   0.162E+03
DAV:   2    -0.202980681557E+02   -0.95443E+03   -0.87474E+03  6048   0.422E+02
DAV:   3    -0.188921318801E+03   -0.16862E+03   -0.15601E+03  6296   0.172E+02
DAV:   4    -0.206630249613E+03   -0.17709E+02   -0.16774E+02  8392   0.583E+01
DAV:   5    -0.207375615654E+03   -0.74537E+00   -0.73002E+00  7936   0.120E+01
DAV:   6    -0.207446065759E+03   -0.70450E-01   -0.70104E-01  9576   0.298E+00    0.399E+01
DAV:   7    -0.181639224851E+03    0.25807E+02   -0.65264E+01  8888   0.629E+01    0.327E+01
DAV:   8    -0.180225828850E+03    0.14134E+01   -0.80660E+00  7600   0.301E+01    0.221E+01
DAV:   9    -0.180665609611E+03   -0.43978E+00   -0.12702E+01  8592   0.428E+01    0.130E+01
DAV:  10    -0.180159145664E+03    0.50646E+00   -0.21977E+00  7968   0.133E+01    0.111E+01
DAV:  11    -0.180193245834E+03   -0.34100E-01   -0.21082E-01  6984   0.257E+00    0.934E+00
DAV:  12    -0.180299806351E+03   -0.10656E+00   -0.31885E-01  8968   0.477E+00    0.634E+00
DAV:  13    -0.180366219557E+03   -0.66413E-01   -0.62529E-01  8608   0.375E+00    0.365E+00
DAV:  14    -0.180361217040E+03    0.50025E-02   -0.17482E-02  6592   0.749E-01    0.340E+00
DAV:  15    -0.180343752112E+03    0.17465E-01   -0.14306E-02  9800   0.496E-01    0.359E+00
DAV:  16    -0.180359330687E+03   -0.15579E-01   -0.12611E-02  8400   0.421E-01    0.331E+00
DAV:  17    -0.180391470733E+03   -0.32140E-01   -0.13853E-01  8888   0.146E+00    0.235E+00
DAV:  18    -0.180370315939E+03    0.21155E-01   -0.66604E-01  8632   0.392E+00    0.350E+00
DAV:  19    -0.180402449527E+03   -0.32134E-01   -0.85608E-02  7960   0.216E+00    0.245E+00
DAV:  20    -0.180402574856E+03   -0.12533E-03   -0.95289E-03  7712   0.574E-01    0.261E+00
DAV:  21    -0.180403803915E+03   -0.12291E-02   -0.38524E-03  7864   0.244E-01    0.219E+00
DAV:  22    -0.180404087489E+03   -0.28357E-03   -0.21789E-02  8408   0.537E-01    0.101E+00
DAV:  23    -0.180404782164E+03   -0.69468E-03   -0.10607E-03  7544   0.217E-01    0.897E-01
DAV:  24    -0.180405372601E+03   -0.59044E-03   -0.40072E-04  8712   0.109E-01    0.796E-01
DAV:  25    -0.180405561317E+03   -0.18872E-03   -0.25838E-04  9000   0.161E-01    0.564E-01
DAV:  26    -0.180405984290E+03   -0.42297E-03   -0.69165E-04  9240   0.204E-01    0.385E-01
DAV:  27    -0.180406284671E+03   -0.30038E-03   -0.70937E-04  9128   0.142E-01    0.247E-01
DAV:  28    -0.180406449467E+03   -0.16480E-03   -0.17662E-04  7784   0.764E-02    0.174E-01
DAV:  29    -0.180406686399E+03   -0.23693E-03   -0.11516E-04  7976   0.927E-02    0.773E-02
DAV:  30    -0.180407067077E+03   -0.38068E-03   -0.36591E-04  8440   0.171E-01    0.165E-01
DAV:  31    -0.180407312008E+03   -0.24493E-03   -0.26831E-04  8408   0.122E-01    0.161E-01
DAV:  32    -0.180407461970E+03   -0.14996E-03   -0.10148E-04  7032   0.820E-02    0.171E-01
DAV:  33    -0.180407664423E+03   -0.20245E-03   -0.21091E-04  7784   0.975E-02    0.901E-02
DAV:  34    -0.180407878047E+03   -0.21362E-03   -0.22054E-04  7840   0.113E-01    0.910E-02
DAV:  35    -0.180408185711E+03   -0.30766E-03   -0.75131E-04  8568   0.252E-01    0.914E-02
DAV:  36    -0.180408428008E+03   -0.24230E-03   -0.83331E-04  8608   0.240E-01    0.717E-02
DAV:  37    -0.180408578928E+03   -0.15092E-03   -0.64909E-04  8464   0.219E-01    0.501E-02
DAV:  38    -0.180408715922E+03   -0.13699E-03   -0.17420E-04  7672   0.861E-02    0.517E-02
DAV:  39    -0.180408737133E+03   -0.21210E-04   -0.19554E-04  7520   0.124E-01    0.361E-02
DAV:  40    -0.180408763287E+03   -0.26154E-04   -0.42447E-05  5872   0.613E-02    0.239E-02
DAV:  41    -0.180408768149E+03   -0.48623E-05   -0.58578E-05  5992   0.816E-02    0.129E-02
DAV:  42    -0.180408773700E+03   -0.55507E-05   -0.31861E-05  6128   0.420E-02    0.150E-02
DAV:  43    -0.180408780571E+03   -0.68715E-05   -0.84201E-06  4496   0.286E-02    0.109E-02
DAV:  44    -0.180408781578E+03   -0.10068E-05   -0.18843E-06  3504   0.168E-02
   1 F= -.18040878E+03 E0= -.18040878E+03  d E =-.134309E-33  mag=     2.0000

Ce2Si2S7, as DFT relaxed it:
P1; a 6.211, b 9.046, c 9.966, α 113.7, β 91.5, γ 92.3
Ce 0.738 0.318 0.903
Ce 0.746 0.883 0.099
Ce 0.185 0.351 0.390
Ce 0.219 0.894 0.599
Si 0.328 0.614 0.105
Si 0.250 0.189 0.987
Si 0.785 0.623 0.608
Si 0.765 0.167 0.492
S 0.495 0.593 0.918
S 0.169 0.231 0.801
S 0.970 0.184 0.100
S 0.457 0.807 0.288
S 0.647 0.057 0.624
S 0.431 0.404 0.149
S 0.992 0.607 0.075
S 0.933 0.619 0.419
S 0.585 0.194 0.325
S 0.039 0.041 0.391
S 0.931 0.811 0.792
S 0.464 0.006 0.917
S 0.893 0.410 0.645
S 0.447 0.616 0.586
Ce has 7 or 8 S at 2.82–3.29 Å; Si has 4 S at 2.07–2.23 Å.

The relaxation of Ce2Si2S7 on the coarser k-mesh, printed by the script:
step   energy/eV  volume/Å³  force/(eV/Å)  pressure/GPa  cycles
   1  -300.31676    503.597        0.1015         1.049       5
   2  -300.32941    513.721        0.1101         0.236      22
   3  -300.34458    512.006        0.0436        -0.006      19
   4  -300.34584    511.834        0.0068         0.068      14

VASP's OSZICAR for Ce2Si2S7, on the final 4×3×3 k-mesh:
       N       E                     dE             d eps       ncg     rms          rms(c)
DAV:   1    -0.300361065951E+03   -0.30036E+03   -0.87943E-05  8451   0.249E-02    0.847E-03
DAV:   2    -0.300361066565E+03   -0.61419E-06   -0.53932E-06  6615   0.122E-02    0.807E-03
DAV:   3    -0.300361066717E+03   -0.15177E-06   -0.14856E-06  4572   0.524E-03    0.829E-03
DAV:   4    -0.300361066780E+03   -0.63455E-07   -0.80523E-07  4230   0.449E-03    0.879E-03
DAV:   5    -0.300361067132E+03   -0.35169E-06   -0.73945E-07  4104   0.747E-03
   1 F= -.30036107E+03 E0= -.30036107E+03  d E =-.256751E-17  mag=     4.0000

CeSiS3F, as DFT relaxed it:
P-1; a 5.607, b 6.823, c 6.963, α 80.8, β 76.7, γ 80.9
Ce 2i 0.628 0.697 0.707
Si 2i 0.079 0.265 0.815
S 2i 0.812 0.465 0.349
S 2i 0.306 0.710 0.111
S 2i 0.228 0.032 0.649
F 2i 0.822 0.775 0.975
Ce has 8 S/F at 2.53–3.11 Å; Si has 4 S/F at 1.65–2.11 Å.

The relaxation of CeSiS3F on the coarser k-mesh, printed by the script:
step   energy/eV  volume/Å³  force/(eV/Å)  pressure/GPa  cycles
   1  -155.08925    250.897        0.2085         0.943     131
   2  -155.45886    255.938        0.2237         0.212       5
   3  -155.35484    255.938        0.2181         0.301     145
   4  -155.38888    250.834        0.2165         1.133      43
   5  -155.45405    255.316        0.0718         -0.27      84
   6  -155.46407    252.915        0.0936         -0.04      70
   7  -155.46704    253.631        0.0218        -0.002      15
   8  -155.46727    253.896         0.006         0.018      19
   9   -155.3703    253.896        0.0987         0.065     126
  10  -155.46094    248.827        0.0215         0.814       5
  11  -155.46627    254.776        0.0911        -0.281      32
  12  -155.47022    253.482        0.0432        -0.022      15
  13  -155.47074    253.594        0.0299        -0.014      13
  14  -155.47116    253.879        0.0024         0.004      16

VASP's OSZICAR for CeSiS3F, on the final 4×4×4 k-mesh:
DAV: 126    -0.155158684608E+03   -0.12621E+00   -0.68401E-02 14690   0.123E+00    0.429E+00
DAV: 127    -0.155264043576E+03   -0.10536E+00   -0.23229E-01 14170   0.201E+00    0.299E+00
DAV: 128    -0.155309847554E+03   -0.45804E-01   -0.41741E-02 14960   0.954E-01    0.278E+00
DAV: 129    -0.155332095441E+03   -0.22248E-01   -0.33350E-01 13810   0.160E+00    0.229E+00
DAV: 130    -0.155336750410E+03   -0.46550E-02   -0.16354E-02 14170   0.733E-01    0.224E+00
DAV: 131    -0.155343113983E+03   -0.63636E-02   -0.29499E-02 14820   0.635E-01    0.198E+00
DAV: 132    -0.155356025303E+03   -0.12911E-01   -0.72548E-02 13940   0.766E-01    0.189E+00
DAV: 133    -0.155356694523E+03   -0.66922E-03   -0.17961E-03 12420   0.227E-01    0.183E+00
DAV: 134    -0.155357576526E+03   -0.88200E-03   -0.16068E-03 14760   0.179E-01    0.185E+00
DAV: 135    -0.155357341899E+03    0.23463E-03   -0.27530E-03 14150   0.221E-01    0.196E+00
DAV: 136    -0.155358868753E+03   -0.15269E-02   -0.69513E-03 14080   0.364E-01    0.207E+00
DAV: 137    -0.155357167505E+03    0.17012E-02   -0.54858E-03 14100   0.410E-01    0.186E+00
DAV: 138    -0.155356382086E+03    0.78542E-03   -0.29320E-03 14490   0.219E-01    0.172E+00
DAV: 139    -0.155356619847E+03   -0.23776E-03   -0.92408E-04 14170   0.139E-01    0.165E+00
DAV: 140    -0.155358486396E+03   -0.18665E-02   -0.20027E-02 14010   0.462E-01    0.148E+00
DAV: 141    -0.155354285764E+03    0.42006E-02   -0.18814E-02 14350   0.582E-01    0.119E+00
DAV: 142    -0.155350515870E+03    0.37699E-02   -0.14425E-02 15270   0.565E-01    0.939E-01
DAV: 143    -0.155350462292E+03    0.53578E-04   -0.82968E-04 11950   0.149E-01    0.927E-01
DAV: 144    -0.155350498624E+03   -0.36333E-04   -0.29183E-04 13920   0.910E-02    0.973E-01
DAV: 145    -0.155350843339E+03   -0.34471E-03   -0.40306E-03 15580   0.319E-01    0.854E-01
DAV: 146    -0.155349198107E+03    0.16452E-02   -0.23602E-03 15590   0.233E-01    0.736E-01
DAV: 147    -0.155347885502E+03    0.13126E-02   -0.43677E-03 14500   0.391E-01    0.654E-01
DAV: 148    -0.155348512634E+03   -0.62713E-03   -0.38934E-04 10490   0.113E-01    0.639E-01
DAV: 149    -0.155348666783E+03   -0.15415E-03   -0.23579E-05 10430   0.343E-02    0.636E-01
DAV: 150    -0.155349421824E+03   -0.75504E-03   -0.15871E-03 15250   0.232E-01    0.577E-01
DAV: 151    -0.155351481490E+03   -0.20597E-02   -0.23161E-03 14550   0.265E-01    0.553E-01
DAV: 152    -0.155349322871E+03    0.21586E-02   -0.42924E-03 14550   0.299E-01    0.455E-01
DAV: 153    -0.155351247216E+03   -0.19243E-02   -0.36750E-03 14690   0.251E-01    0.467E-01
DAV: 154    -0.155352483107E+03   -0.12359E-02   -0.27987E-03 14080   0.204E-01    0.408E-01
DAV: 155    -0.155352662559E+03   -0.17945E-03   -0.82647E-04 14820   0.174E-01    0.385E-01
DAV: 156    -0.155354590207E+03   -0.19276E-02   -0.14762E-03 14100   0.146E-01    0.393E-01
DAV: 157    -0.155355107068E+03   -0.51686E-03   -0.11876E-03 14140   0.145E-01    0.395E-01
DAV: 158    -0.155354778280E+03    0.32879E-03   -0.26917E-04 13690   0.875E-02    0.370E-01
DAV: 159    -0.155354967660E+03   -0.18938E-03   -0.61571E-04 14080   0.120E-01    0.365E-01
DAV: 160    -0.155355497813E+03   -0.53015E-03   -0.32214E-04 12970   0.618E-02    0.382E-01
DAV: 161    -0.155354410501E+03    0.10873E-02   -0.53180E-04 14010   0.138E-01    0.354E-01
DAV: 162    -0.155353296580E+03    0.11139E-02   -0.12124E-03 15520   0.182E-01    0.342E-01
DAV: 163    -0.155353386243E+03   -0.89663E-04   -0.61782E-05  9750   0.464E-02    0.335E-01
DAV: 164    -0.155353173633E+03    0.21261E-03   -0.63107E-05 10080   0.484E-02    0.337E-01
DAV: 165    -0.155353005160E+03    0.16847E-03   -0.82018E-04 13960   0.132E-01    0.381E-01
DAV: 166    -0.155352535561E+03    0.46960E-03   -0.27747E-04 13850   0.903E-02    0.390E-01
DAV: 167    -0.155352427276E+03    0.10829E-03   -0.64614E-04 14040   0.131E-01    0.351E-01
DAV: 168    -0.155352687458E+03   -0.26018E-03   -0.24943E-04 13830   0.783E-02    0.341E-01
DAV: 169    -0.155352178649E+03    0.50881E-03   -0.63348E-05  9650   0.603E-02    0.340E-01
DAV: 170    -0.155353346049E+03   -0.11674E-02   -0.30675E-04 12200   0.116E-01    0.318E-01
DAV: 171    -0.155354670251E+03   -0.13242E-02   -0.75490E-04 14680   0.161E-01    0.282E-01
DAV: 172    -0.155354013450E+03    0.65680E-03   -0.36713E-04 13430   0.991E-02    0.272E-01
DAV: 173    -0.155354470322E+03   -0.45687E-03   -0.73244E-05 10760   0.742E-02    0.277E-01
DAV: 174    -0.155354522395E+03   -0.52073E-04   -0.46654E-05  9970   0.378E-02    0.280E-01
DAV: 175    -0.155354504638E+03    0.17757E-04   -0.29281E-05  9280   0.325E-02    0.281E-01
DAV: 176    -0.155354499539E+03    0.50995E-05   -0.27794E-06  6600   0.142E-02    0.281E-01
DAV: 177    -0.155354417695E+03    0.81844E-04   -0.77055E-05  9530   0.514E-02    0.278E-01
DAV: 178    -0.155354536878E+03   -0.11918E-03   -0.20893E-04 10000   0.725E-02    0.277E-01
DAV: 179    -0.155354899853E+03   -0.36298E-03   -0.38926E-04 13610   0.105E-01    0.291E-01
DAV: 180    -0.155354959350E+03   -0.59497E-04   -0.23456E-04 11620   0.904E-02    0.288E-01
DAV: 181    -0.155355134325E+03   -0.17497E-03   -0.32253E-03 14190   0.280E-01    0.315E-01
DAV: 182    -0.155355312545E+03   -0.17822E-03   -0.25823E-04 13090   0.914E-02    0.263E-01
DAV: 183    -0.155355147542E+03    0.16500E-03   -0.25239E-04 11070   0.814E-02    0.284E-01
DAV: 184    -0.155355150078E+03   -0.25357E-05   -0.11665E-05  8280   0.246E-02
   1 F= -.15535515E+03 E0= -.15535515E+03  d E =-.324355E-22  mag=     2.0000

Ce4Si3S12, as DFT relaxed it:
R3c; a 19.168, b 19.168, c 7.978, α 90.0, β 90.0, γ 120.0
Ce 18b 0.895 0.565 0.538
Ce 6a 0.000 0.000 0.999
Si 18b 0.814 0.800 0.152
S 18b 0.785 0.535 0.836
S 18b 0.732 0.732 0.343
S 18b 0.619 0.774 0.666
S 18b 0.459 0.726 0.916
Ce has 7 or 9 S at 2.84–3.36 Å; Si has 4 S at 2.11–2.15 Å.

The relaxation of Ce4Si3S12 on the coarser k-mesh, printed by the script:
step   energy/eV  volume/Å³  force/(eV/Å)  pressure/GPa  cycles
   1  -548.80696    872.853         0.084        -1.424       5
   2  -548.93182    855.511        0.0873        -0.373      17
   3   -548.9542    846.236         0.011         0.112      33

VASP's OSZICAR for Ce4Si3S12, on the final 3×3×3 k-mesh:
DAV:   8    -0.546304238884E+03    0.65747E+01   -0.55110E+00  7360   0.103E+01    0.497E+01
DAV:   9    -0.563286595921E+03   -0.16982E+02   -0.18637E+01  7544   0.130E+01    0.776E+01
DAV:  10    -0.548455868095E+03    0.14831E+02   -0.73523E+01  7648   0.420E+01    0.303E+01
DAV:  11    -0.547772469965E+03    0.68340E+00   -0.46149E+00  7344   0.713E+00    0.152E+01
DAV:  12    -0.549368867027E+03   -0.15964E+01   -0.20798E+00  8008   0.680E+00    0.173E+01
DAV:  13    -0.548712863861E+03    0.65600E+00   -0.40828E-01  7000   0.249E+00    0.756E+00
DAV:  14    -0.548867454650E+03   -0.15459E+00   -0.13499E-01  7128   0.127E+00    0.651E+00
DAV:  15    -0.548827070551E+03    0.40384E-01   -0.19554E-01  8024   0.117E+00    0.505E+00
DAV:  16    -0.548758279755E+03    0.68791E-01   -0.17140E-01  7736   0.141E+00    0.400E+00
DAV:  17    -0.548700242125E+03    0.58038E-01   -0.18085E-01  8000   0.150E+00    0.245E+00
DAV:  18    -0.548781768713E+03   -0.81527E-01   -0.60996E-02  7448   0.116E+00    0.301E+00
DAV:  19    -0.548779972927E+03    0.17958E-02   -0.75388E-03  6224   0.321E-01    0.290E+00
DAV:  20    -0.548776848398E+03    0.31245E-02   -0.46451E-04  8080   0.646E-02    0.290E+00
DAV:  21    -0.548767154210E+03    0.96942E-02   -0.38662E-04  7808   0.873E-02    0.293E+00
DAV:  22    -0.548793555138E+03   -0.26401E-01   -0.31157E-03  8304   0.284E-01    0.297E+00
DAV:  23    -0.548853218326E+03   -0.59663E-01   -0.25101E-02  8184   0.665E-01    0.339E+00
DAV:  24    -0.549128445816E+03   -0.27523E+00   -0.19091E-01  8224   0.176E+00    0.857E+00
DAV:  25    -0.548881996294E+03    0.24645E+00   -0.11289E-01  7784   0.151E+00    0.287E+00
DAV:  26    -0.548843105023E+03    0.38891E-01   -0.43546E-02  7800   0.742E-01    0.283E+00
DAV:  27    -0.548875149101E+03   -0.32044E-01   -0.23161E-02  7544   0.587E-01    0.435E+00
DAV:  28    -0.548907216780E+03   -0.32068E-01   -0.16080E-02  7616   0.439E-01    0.537E+00
DAV:  29    -0.548915838951E+03   -0.86222E-02   -0.38194E-03  7008   0.187E-01    0.560E+00
DAV:  30    -0.548923573668E+03   -0.77347E-02   -0.52531E-04  7504   0.782E-02    0.585E+00
DAV:  31    -0.548937307706E+03   -0.13734E-01   -0.27570E-03  8200   0.216E-01    0.642E+00
DAV:  32    -0.548941373779E+03   -0.40661E-02   -0.13336E-03  7552   0.118E-01    0.668E+00
DAV:  33    -0.548940282032E+03    0.10917E-02   -0.39860E-04  7344   0.871E-02    0.695E+00
DAV:  34    -0.548936991837E+03    0.32902E-02   -0.24378E-04  6864   0.823E-02    0.677E+00
DAV:  35    -0.548936377475E+03    0.61436E-03   -0.45288E-05  5160   0.257E-02    0.668E+00
DAV:  36    -0.548938674729E+03   -0.22973E-02   -0.21858E-05  4896   0.275E-02    0.661E+00
DAV:  37    -0.548936048503E+03    0.26262E-02   -0.20995E-04  6232   0.904E-02    0.705E+00
DAV:  38    -0.548931477841E+03    0.45707E-02   -0.22867E-03  7704   0.242E-01    0.847E+00
DAV:  39    -0.548931020777E+03    0.45706E-03   -0.15659E-03  7856   0.220E-01    0.729E+00
DAV:  40    -0.548945894357E+03   -0.14874E-01   -0.65711E-03  8104   0.404E-01    0.537E+00
DAV:  41    -0.548944621131E+03    0.12732E-02   -0.39810E-02  7888   0.965E-01    0.189E+00
DAV:  42    -0.548945568129E+03   -0.94700E-03   -0.14501E-02  7264   0.385E-01    0.351E+00
DAV:  43    -0.548946225497E+03   -0.65737E-03   -0.14192E-03  6400   0.135E-01    0.386E+00
DAV:  44    -0.548945922895E+03    0.30260E-03   -0.18665E-04  5648   0.440E-02    0.383E+00
DAV:  45    -0.548946938509E+03   -0.10156E-02   -0.45623E-05  5016   0.349E-02    0.378E+00
DAV:  46    -0.548952136189E+03   -0.51977E-02   -0.28913E-03  8208   0.284E-01    0.322E+00
DAV:  47    -0.548947123355E+03    0.50128E-02   -0.30952E-03  8168   0.212E-01    0.358E+00
DAV:  48    -0.548935590392E+03    0.11533E-01   -0.46389E-03  7952   0.229E-01    0.413E+00
DAV:  49    -0.548932823403E+03    0.27670E-02   -0.25065E-03  7752   0.144E-01    0.386E+00
DAV:  50    -0.548932544852E+03    0.27855E-03   -0.39536E-04  7704   0.756E-02    0.368E+00
DAV:  51    -0.548937006426E+03   -0.44616E-02   -0.30933E-03  8464   0.258E-01    0.321E+00
DAV:  52    -0.548934082279E+03    0.29241E-02   -0.18170E-02  8288   0.550E-01    0.403E+00
DAV:  53    -0.548935287982E+03   -0.12057E-02   -0.81694E-03  7240   0.275E-01    0.329E+00
DAV:  54    -0.548942975278E+03   -0.76873E-02   -0.28047E-02  8136   0.836E-01    0.481E-01
DAV:  55    -0.548947185972E+03   -0.42107E-02   -0.90754E-03  7392   0.382E-01    0.133E+00
DAV:  56    -0.548948010282E+03   -0.82431E-03   -0.25213E-03  7416   0.231E-01    0.242E+00
DAV:  57    -0.548949111549E+03   -0.11013E-02   -0.20842E-03  7072   0.195E-01    0.315E+00
DAV:  58    -0.548949515383E+03   -0.40383E-03   -0.99268E-04  7824   0.178E-01    0.314E+00
DAV:  59    -0.548949487530E+03    0.27853E-04   -0.12652E-03  7832   0.132E-01    0.303E+00
DAV:  60    -0.548949627373E+03   -0.13984E-03   -0.61900E-04  7864   0.946E-02    0.305E+00
DAV:  61    -0.548949878455E+03   -0.25108E-03   -0.40017E-04  7064   0.927E-02    0.291E+00
DAV:  62    -0.548947177782E+03    0.27007E-02   -0.12924E-02  8024   0.574E-01    0.336E-01
DAV:  63    -0.548948684966E+03   -0.15072E-02   -0.22615E-03  5680   0.155E-01    0.294E-01
DAV:  64    -0.548948791915E+03   -0.10695E-03   -0.89394E-05  6136   0.294E-02    0.302E-01
DAV:  65    -0.548948824381E+03   -0.32466E-04   -0.49194E-06  3720   0.964E-03    0.301E-01
DAV:  66    -0.548948827754E+03   -0.33726E-05   -0.30448E-06  2928   0.100E-02
   1 F= -.54894883E+03 E0= -.54894883E+03  d E =-.376661E-18  mag=     8.0000

CeSF, as DFT relaxed it:
P4/nmm (origin choice 1); a 3.963, b 3.963, c 6.938, α 90.0, β 90.0, γ 90.0
Ce 2c 0.000 0.500 0.769
S 2c 0.500 0.000 0.650
F 2a 0.500 0.500 0.000
Ce has 9 S/F at 2.55–2.92 Å.

The relaxation of CeSF on the coarser k-mesh, printed by the script:
step   energy/eV  volume/Å³  force/(eV/Å)  pressure/GPa  cycles
   1   -102.4192    109.839         0.069        -0.727      24
   2  -102.42221    108.951         0.002         0.058      13

VASP's OSZICAR for CeSF, on the final 8×8×5 k-mesh:
       N       E                     dE             d eps       ncg     rms          rms(c)
DAV:   1     0.548892685581E+03    0.54889E+03   -0.22787E+04  7200   0.166E+03
DAV:   2     0.242927019733E+02   -0.52460E+03   -0.43676E+03  9192   0.468E+02
DAV:   3    -0.106375496808E+03   -0.13067E+03   -0.12206E+03  9536   0.208E+02
DAV:   4    -0.117882081426E+03   -0.11507E+02   -0.11261E+02 11680   0.834E+01
DAV:   5    -0.118434324374E+03   -0.55224E+00   -0.53998E+00 11944   0.162E+01
DAV:   6    -0.118476269494E+03   -0.41945E-01   -0.41349E-01 12296   0.408E+00    0.343E+01
DAV:   7    -0.102268109591E+03    0.16208E+02   -0.40862E+00 10048   0.152E+01    0.228E+01
DAV:   8    -0.102352445544E+03   -0.84336E-01   -0.79393E+00 12616   0.177E+01    0.199E+01
DAV:   9    -0.102535837661E+03   -0.18339E+00   -0.50020E-01 11400   0.525E+00    0.217E+01
DAV:  10    -0.102341259928E+03    0.19458E+00   -0.24156E-01 10672   0.309E+00    0.331E+01
DAV:  11    -0.102421144517E+03   -0.79885E-01   -0.56062E-01 11136   0.762E+00    0.437E+00
DAV:  12    -0.102431725933E+03   -0.10581E-01   -0.38861E-02 13048   0.131E+00    0.231E+00
DAV:  13    -0.102449301218E+03   -0.17575E-01   -0.41147E-02 13064   0.173E+00    0.181E+00
DAV:  14    -0.102454443336E+03   -0.51421E-02   -0.22405E-02 11392   0.879E-01    0.169E+00
DAV:  15    -0.102457916509E+03   -0.34732E-02   -0.46348E-03 11064   0.605E-01    0.910E-01
DAV:  16    -0.102458489750E+03   -0.57324E-03   -0.13240E-03 12536   0.271E-01    0.563E-01
DAV:  17    -0.102458672529E+03   -0.18278E-03   -0.96011E-04 11680   0.193E-01    0.342E-01
DAV:  18    -0.102458808472E+03   -0.13594E-03   -0.19700E-04 12760   0.785E-02    0.324E-01
DAV:  19    -0.102458864142E+03   -0.55670E-04   -0.46544E-05 11992   0.497E-02    0.188E-01
DAV:  20    -0.102458890109E+03   -0.25967E-04   -0.59783E-05 11880   0.543E-02    0.893E-02
DAV:  21    -0.102458891029E+03   -0.91954E-06   -0.10258E-05  8208   0.276E-02
   1 F= -.10245889E+03 E0= -.10242269E+03  d E =-.723955E-01  mag=     1.9964

The lowest states of the two searches for Ce3Si2S8F, in the potential:
group  atoms  Å³/atom  meV/atom
P21/c     56    22.88       0.0
P21/c     56    22.88       0.0
P-1       28    23.11       0.3
P-1       28    23.11       0.3
P1        56    22.84      10.7
P1        56    22.84      10.7
P1        56    22.83      11.0
P1        42    21.96      13.0
P21/c     56    22.73      14.5
P-1       28    23.68      15.1
P1        56    23.14      15.3
P1        56    23.13      15.3

The lowest of them:
P21/c; a 10.968, b 7.575, c 17.409, α 90.0, β 117.6, γ 90.0
Ce 4e 0.535 0.317 0.216
Ce 4e 0.001 0.065 0.316
Ce 4e 0.250 0.838 0.987
Si 4e 0.367 0.413 0.344
Si 4e 0.134 0.977 0.153
S 4e 0.308 0.055 0.139
S 4e 0.193 0.370 0.363
S 4e 0.531 0.132 0.074
S 4e 0.966 0.289 0.444
S 4e 0.697 0.995 0.286
S 4e 0.806 0.362 0.224
S 4e 0.499 0.190 0.368
S 4e 0.020 0.194 0.158
F 4e 0.187 0.552 0.947
Ce has 7 to 9 S/F at 2.29–3.20 Å; Si has 4 S at 2.09–2.14 Å.

The lowest states of the two searches for CeCuSiS4, in the potential:
group  atoms  Å³/atom  meV/atom
Ama2      14    20.57       0.0
Cm        28    20.59       0.5
Ama2      14    20.63       1.0
Ama2      14    20.63       1.0
C2        28    20.60       1.3
Pm        28    20.61       1.6
Pm        14    20.61       2.3
Pm        14    20.61       2.3
P1        28    20.68       4.9
Pm        28    20.60       5.1
Cm        28    20.61       5.6
Pc        28    20.76       5.9

The lowest of them:
Ama2; a 9.832, b 9.751, c 6.008, α 90.0, β 90.0, γ 90.0
Ce 4a 0.500 0.000 0.958
Si 4b 0.750 0.129 0.548
Cu 4b 0.750 0.761 0.458
S 8c 0.578 0.233 0.675
S 4b 0.750 0.935 0.710
S 4b 0.750 0.079 0.204
Ce has 8 S at 2.94–3.01 Å; Si has 4 S at 2.11–2.13 Å; Cu has 4 S at 2.28–2.42 Å.

The lowest states of the two searches for CeSiS3F, in the potential:
group  atoms  Å³/atom  meV/atom
P-1       12    20.91       0.0
P-1       12    20.91       0.0
P-1       12    20.71       0.3
P1        24    20.52       1.4
P-1       24    20.44       1.7
P-1       24    20.44       1.7
P1        24    20.82       2.5
P-1       24    20.64       3.1
P1        24    20.69       3.5
Cc        12    20.54       4.3
P1        12    20.73       4.3
P21/c     24    20.82       5.0

The lowest of them:
P-1; a 5.579, b 6.817, c 6.923, α 80.7, β 76.8, γ 80.7
Ce 2i 0.626 0.696 0.706
Si 2i 0.079 0.265 0.817
S 2i 0.814 0.465 0.349
S 2i 0.306 0.710 0.111
S 2i 0.229 0.033 0.649
F 2i 0.821 0.775 0.974
Ce has 8 S/F at 2.52–3.10 Å; Si has 4 S/F at 1.64–2.11 Å.

The lowest states of the two searches for Ce2SiS4F2, in the potential:
group  atoms  Å³/atom  meV/atom
C2        18    19.29       0.0
C2        18    19.29       0.0
C2        18    19.52       0.2
C2        18    19.52       0.2
I-4       18    20.31       1.2
P-1       18    20.84      15.3
P1        18    21.10      22.5
P-1       18    20.40      28.8
C2/c      18    20.65      32.9
C2/c      18    20.65      32.9
P-1       18    20.63      33.8
C2         9    20.58      34.9

The lowest of them:
C2; a 17.781, b 4.115, c 12.424, α 90.0, β 130.2, γ 90.0
Ce 4c 0.241 0.214 0.843
Ce 4c 0.120 0.710 0.365
Si 2a 0.000 0.997 0.000
Si 2b 0.000 0.451 0.500
S 4c 0.055 0.731 0.919
S 4c 0.365 0.695 0.811
S 4c 0.863 0.695 0.389
S 4c 0.021 0.225 0.672
F 4c 0.795 0.204 0.506
F 4c 0.754 0.714 0.061
Ce has 9 S/F at 2.35–3.28 Å; Si has 4 S at 2.11–2.16 Å.

The lowest states of the two searches for Ce2Si2S7, in the potential:
group  atoms  Å³/atom  meV/atom
P1        22    22.89       0.0
P21       22    22.82       4.1
P21       22    22.82       4.1
P1        11    23.08       4.7
P1        22    23.04      10.0
P1        22    23.21      12.3
P1        44    23.02      13.4
P1        22    22.76      14.2
P1        22    22.62      14.9
P-1       22    22.87      15.1
P-1       22    22.64      15.7
P1        22    23.05      16.1

The lowest of them:
P1; a 6.195, b 8.995, c 9.893, α 113.8, β 91.4, γ 92.3
Ce 0.736 0.317 0.903
Ce 0.747 0.884 0.098
Ce 0.183 0.351 0.390
Ce 0.223 0.893 0.598
Si 0.327 0.614 0.106
Si 0.249 0.189 0.986
Si 0.785 0.624 0.609
Si 0.765 0.167 0.491
S 0.496 0.593 0.918
S 0.169 0.231 0.799
S 0.969 0.185 0.100
S 0.457 0.807 0.291
S 0.650 0.055 0.625
S 0.430 0.404 0.150
S 0.991 0.608 0.076
S 0.933 0.619 0.418
S 0.585 0.194 0.324
S 0.040 0.041 0.389
S 0.932 0.813 0.794
S 0.466 0.006 0.915
S 0.893 0.410 0.645
S 0.447 0.615 0.587
Ce has 7 or 8 S at 2.81–3.25 Å; Si has 4 S at 2.07–2.22 Å.

The lowest states of the two searches for Ce2CuSiS5F, in the potential:
group  atoms  Å³/atom  meV/atom
P-1       20    20.40       0.0
P21       20    21.21       4.9
P21       20    21.21       4.9
P-1       20    20.34       5.1
P21       20    21.89      12.8
P21       20    21.89      12.8
P1        20    21.40      14.0
P1        20    21.53      16.9
P21       20    21.58      17.4
P1        20    21.37      26.4
P1        20    21.64      33.6
P1        40    20.75      33.7

The lowest of them:
P-1; a 5.896, b 6.770, c 10.730, α 93.3, β 92.7, γ 107.0
Ce 2i 0.652 0.271 0.888
Ce 2i 0.783 0.529 0.365
Si 2i 0.945 0.859 0.755
Cu 2i 0.551 0.997 0.385
S 2i 0.057 0.815 0.573
S 2i 0.580 0.820 0.759
S 2i 0.953 0.358 0.137
S 2i 0.113 0.168 0.827
S 2i 0.368 0.656 0.381
F 1e 0.500 0.500 0.000
F 1d 0.500 0.000 0.000
Ce has 7 or 8 S/F at 2.23–3.30 Å (uncounted ones from 3.18); Si has 4 S at 2.09–2.13 Å; Cu has 3 S at 2.24–2.30 Å.

The lowest states of the two searches for Ce2CuSi2S7F, in the potential:
group  atoms  Å³/atom  meV/atom
P1        13    20.31       0.0
P1        13    20.31       0.0
P-1       26    21.28       1.3
P-1       26    21.85       3.3
P1        26    21.16       4.7
P-1       26    21.05       7.0
P1        26    21.16       9.1
P1        13    22.18       9.1
P1        26    21.23       9.4
P1        13    22.07      11.5
P1        26    22.10      11.8
P1        13    22.14      12.0

The lowest of them:
P1; a 6.012, b 6.084, c 7.547, α 94.8, β 100.9, γ 101.0
Ce 0.351 0.575 0.822
Ce 0.955 0.198 0.197
Si 0.565 0.535 0.375
Si 0.904 0.942 0.750
Cu 0.379 0.008 0.540
S 0.261 0.626 0.429
S 0.067 0.154 0.584
S 0.142 0.906 0.977
S 0.622 0.052 0.831
S 0.507 0.185 0.311
S 0.719 0.673 0.172
S 0.792 0.591 0.644
F 0.136 0.405 0.006
Ce has 7 S/F at 2.25–3.21 Å (uncounted ones from 3.29); Si has 4 S at 2.07–2.18 Å; Cu has 4 S at 2.29–2.36 Å.

The lowest states of the two searches for Ce2CuSiS4F3, in the potential:
group  atoms  Å³/atom  meV/atom
P1        44    18.14       0.0
P1        22    19.01       2.0
P1        22    19.36       2.1
P1        22    20.13       3.4
P1        22    19.05       4.8
P1        22    19.24       6.1
P1        22    20.08       9.0
Cc        22    20.95      11.1
P1        22    20.54      12.4
P1        22    20.26      12.5
P21/m     22    20.74      19.0
P1        22    19.11      19.4

The lowest of them:
P1; a 5.773, b 9.387, c 15.310, α 105.8, β 90.1, γ 90.1
Ce 0.981 0.177 0.870
Ce 0.951 0.289 0.564
Ce 0.486 0.877 0.897
Ce 0.436 0.611 0.497
Ce 0.462 0.183 0.370
Ce 0.495 0.295 0.061
Ce 0.960 0.875 0.395
Ce 0.008 0.606 0.996
Si 0.542 0.364 0.765
Si 0.872 0.830 0.681
Si 0.904 0.374 0.261
Si 0.573 0.830 0.182
Cu 0.577 0.061 0.666
Cu 0.095 0.606 0.750
Cu 0.108 0.005 0.193
Cu 0.350 0.610 0.256
S 0.454 0.285 0.628
S 0.478 0.181 0.819
S 0.907 0.396 0.771
S 0.984 0.030 0.658
S 0.010 0.622 0.604
S 0.972 0.853 0.819
S 0.508 0.810 0.680
S 0.389 0.562 0.839
S 0.992 0.339 0.126
S 0.966 0.186 0.310
S 0.538 0.400 0.270
S 0.478 0.031 0.156
S 0.429 0.624 0.106
S 0.932 0.788 0.184
S 0.471 0.858 0.320
S 0.057 0.564 0.348
F 0.757 0.388 0.967
F 0.728 0.770 0.979
F 0.208 0.374 0.967
F 0.720 0.093 0.970
F 0.210 0.808 0.983
F 0.259 0.095 0.968
F 0.240 0.375 0.473
F 0.236 0.813 0.484
F 0.685 0.385 0.471
F 0.183 0.096 0.463
F 0.715 0.774 0.479
F 0.731 0.095 0.465
Ce has 7 to 9 S/F at 2.27–3.21 Å; Si has 4 S at 2.07–2.14 Å; Cu has 3 or 4 S at 2.24–2.46 Å.

The lowest states of the two searches for CeCuSi2S6, in the potential:
group  atoms  Å³/atom  meV/atom
Cm        20    21.08       0.0
P1        20    21.43       7.9
P1        20    22.32      18.2
P1        40    21.80      19.4
P1        20    22.26      20.8
P1        20    22.73      22.1
P1        20    22.60      22.5
P1        40    22.09      24.0
P1        20    22.38      29.5
P1        20    22.11      34.0
P21       20    21.78      34.2
P-1       20    21.79      35.1

The lowest of them:
Cm; a 10.000, b 9.619, c 8.802, α 90.0, β 95.1, γ 90.0
Ce 4b 0.161 0.751 0.303
Si 2a 0.352 0.500 0.578
Si 2a 0.762 0.500 0.716
Si 2a 0.551 0.500 0.913
Si 2a 0.980 0.500 0.070
Cu 4b 0.043 0.681 0.662
S 4b 0.166 0.831 0.825
S 4b 0.904 0.687 0.138
S 2a 0.752 0.500 0.482
S 4b 0.921 0.815 0.484
S 2a 0.564 0.500 0.149
S 2a 0.350 0.500 0.821
S 2a 0.189 0.500 0.122
S 2a 0.966 0.500 0.811
S 2a 0.140 0.500 0.514
Ce has 8 S at 2.88–3.07 Å; Si has 4 S at 2.06–2.27 Å; Cu has 4 S at 2.29–2.43 Å.
